# HSE06 under pressure for F1-1: Ba12Mg7Be2As6Cl24

Its self-consistent runs, the preliminary ones and those for corrections included. Energies and band edges depend on the cutoff and k-points, and different programs and functionals share no zero. A gap that is reported also takes in k-points off these meshes
| Program | Functional | Cutoff (eV) | Cell | Å³/atom | k-points | Energy (eV) | Band edges on its mesh (eV) | Pressure (GPa) | Largest force (eV/Å) |
| --- | --- | --- | --- | --- | --- | --- | --- | --- | --- |
| Our DFT code | r2scan+rvv10 | 500 | Ba12Mg7Be2As6Cl24 | 28.406 | 18 | −140497.12845 | 5.6388 7.7132 | 0.020 | 0.0008 |
| Our DFT code | r2scan+rvv10 | 500 | Ba12Mg7Be2As6Cl24 | 28.692 | 18 | −140497.10771 | 5.5611 7.6302 | −0.268 | 0.0018 |
| Our DFT code | r2scan+rvv10 | 500 | Ba12Mg7Be2As6Cl24 | 28.692 | 18 | −140497.10203 | 5.5226 7.6469 | −0.319 | 0.0008 |
| Our DFT code | r2scan+rvv10 | 500 | Ba12Mg7Be2As6Cl24 | 28.692 | 18 | −140497.10843 | 5.5675 7.6505 | −0.251 | 0.0013 |
| Our DFT code | r2scan+rvv10 | 500 | Ba12Mg7Be2As6Cl24 | 28.406 | 18 | −140497.11772 | 5.6262 7.7165 | 0.003 | 0.0008 |
| Our DFT code | r2scan+rvv10 | 500 | Ba12Mg7Be2As6Cl24 | 28.406 | 18 | −140497.11781 | 5.6464 7.7028 | 0.028 | 0.0019 |
| Our DFT code | r2scan+rvv10 | 500 | Ba12Mg7Be2As6Cl24 | 28.406 | 18 | −140497.11434 | 5.6148 7.7335 | 0.026 | 0.0017 |
| Our DFT code | r2scan+rvv10 | 500 | Ba12Mg7Be2As6Cl24 | 27.844 | 18 | −140497.06968 | 5.8140 7.8610 | 0.653 | 0.0005 |
| Our DFT code | r2scan+rvv10 | 500 | Ba12Mg7Be2As6Cl24 | 28.980 | 18 | −140497.07856 | 5.4724 7.5728 | −0.550 | 0.0016 |
| Our DFT code | hse06 | 500 | Ba12Mg7Be2As6Cl24 | 28.406 | 3 | −140276.91281 | 5.3925 7.8251 |  |  |
| Our DFT code | r2scan+rvv10 | 500 | Ba12Mg7Be2As6Cl24 | 27.844 | 6 | −140497.06619 | 5.8142 7.8612 |  |  |
| Our DFT code | r2scan+rvv10 | 500 | Ba12Mg7Be2As6Cl24 | 28.406 | 6 | −140497.12486 | 5.6391 7.7134 |  |  |
| Our DFT code | r2scan+rvv10 | 500 | Ba12Mg7Be2As6Cl24 | 28.980 | 6 | −140497.07488 | 5.4727 7.5731 |  |  |
| Our DFT code | hse06 | 500 | Ba12Mg7Be2As6Cl24 | 27.844 | 3 | −140276.69127 | 5.5654 7.9682 |  |  |
| Our DFT code | hse06 | 500 | Ba12Mg7Be2As6Cl24 | 28.406 | 3 | −140276.91328 | 5.3940 7.8233 |  |  |
| Our DFT code | hse06 | 500 | Ba12Mg7Be2As6Cl24 | 28.980 | 3 | −140277.03240 | 5.2315 7.6859 |  |  |
